# Thermal expansion and heat capacity: LuTa3SeBr22, polymorph S6

The nominal charges in LuTa3SeBr22 are Lu +3, Ta +5, Se +4 and Br -1.

Thermal expansion and heat capacity of polymorph S6, from harmonic phonons in the learned potential
| At 300 K | Value | Error bar | The bar covers |
| --- | --- | --- | --- |
| Volume expansion, first order (10⁻⁶/K) | 117.8 | ±26.1 | supercell, mesh and strain; the two theories |
| Volume expansion, quasi-harmonic over volume (10⁻⁶/K) | 143.9 | ±26.2 | the two theories; the fit's range |
| Grüneisen parameter, αBV/Cv | 1.15 | ±0.26 | supercell, mesh and strain; the two theories |
| Cp (J/(K mol of atoms)) | 25.04 | ±0.44 | supercell, mesh and strain; the expansion's bar |
| Vibrational entropy (J/(K mol of atoms)) | 45.08 | ±0.01 | supercell, mesh and strain |
| Static bulk modulus (GPa) | 12.7 | ±0.1 | supercell, mesh and strain |
| Bulk modulus, quasi-harmonic over volume (GPa) | 9.5 | ±0.1 | the fit's range |
| Cp (J/(g K)) | 0.265 | ±0.005 | supercell, mesh and strain; the expansion's bar |
| Debye temperature of the hot limit, from the mean square frequency (K) | 261 | not calculated | nothing |

Linear expansion of S6 at 300 K, to first order (10⁻⁶/K)
| Run | Along a | Along b | Along c | Least principal value | Middle | Greatest |
| --- | --- | --- | --- | --- | --- | --- |
| Main | 41.0 | 43.5 | 35.8 | 30.2 | 38.0 | 49.7 |
| Repeated with other settings | 40.8 | 43.4 | 37.3 | 30.0 | 39.0 | 49.6 |

Against temperature
| T (K) | Volume expansion, first order (10⁻⁶/K) | Volume expansion, quasi-harmonic over volume (10⁻⁶/K) | Cp, first order (J/(g K)) | Bulk modulus, quasi-harmonic over volume (GPa) |
| --- | --- | --- | --- | --- |
| 100 | 109.6 | 115.9 | 0.205 | 11.6 |
| 200 | 116.3 | 131.8 | 0.250 | 10.5 |
| 300 | 117.8 | 143.9 | 0.265 | 9.5 |
| 400 | 118.4 | 157.1 | 0.272 | 8.4 |

Sources of the error bar on the first-order volume expansion of S6, added in quadrature
| Source | Arithmetic | Change (10⁻⁶/K) |
| --- | --- | --- |
| supercell, mesh and strain | 118.65 − 117.83 | 0.82 |
| the two theories | 143.93 − 117.83 | 26.10 |

Limits and warnings
No bar covers anharmonicity beyond the quasi-harmonic level or the functional's error.
With the force constants interpolated between the supercell's own wave vectors, S6 has imaginary modes down to 0.15i THz, which are left out of any sum that meets them. At q = (0, 1/8, −1/8) in the conventional cell's reciprocal axes, interpolation gives 0.15i THz, and a supercell that holds that wave vector gives 0.18 THz. So that mode is an artefact of the interpolation.
No separate long-range electric term is added to the phonons, so the splitting of longitudinal from transverse optical modes is missing at Γ and rough near it.
Values above room temperature assume that the phase survives.

Wall time and hardware
The relaxation and the phonons at rest, under strain and at each volume, with their tests, in the learned potential, for S6 (27 atoms in the cell): 45 s on one H100 and 20 CPU cores, both shared with up to five other calculations.
